# A pull to the peak of the stress for S7: SrSn3PbTe9

Its self-consistent runs, the preliminary ones and those for corrections included. Energies and band edges depend on the cutoff and k-points, and different programs and functionals share no zero
| Program | Functional | Cutoff (eV) | Cell | Å³/atom | k-points | Energy (eV) | Pressure (GPa) | Largest force (eV/Å) |
| --- | --- | --- | --- | --- | --- | --- | --- | --- |
| Our DFT code | r2scan+rvv10 | 500 | Sr3Pb3Sn9Te27 | 32.545 | 19 | −289569.45158 | −0.001 | 0.0018 |
| Our DFT code | r2scan+rvv10 | 500 | Sr3Pb3Sn9Te27 | 32.545 | 38 | −289569.37257 | −0.017 | 0.1096 |
| Our DFT code | r2scan+rvv10 | 500 | Sr3Pb3Sn9Te27 | 32.505 | 38 | −289569.40613 | 0.003 | 0.0083 |
| Our DFT code | r2scan+rvv10 | 500 | Sr3Pb3Sn9Te27 | 32.646 | 28 | −289569.38440 | −0.152 | 0.0019 |
| Our DFT code | r2scan+rvv10 | 500 | Sr3Pb3Sn9Te27 | 32.974 | 28 | −289569.34488 | −0.450 | 0.0011 |
| Our DFT code | r2scan+rvv10 | 500 | Sr3Pb3Sn9Te27 | 32.974 | 28 | −289569.37895 | −0.472 | 0.0022 |
| Our DFT code | r2scan+rvv10 | 500 | Sr3Pb3Sn9Te27 | 32.645 | 28 | −289569.35013 | −0.162 | 0.0021 |
| Our DFT code | r2scan+rvv10 | 500 | Sr3Pb3Sn9Te27 | 32.645 | 28 | −289569.36900 | −0.164 | 0.0006 |
| Our DFT code | r2scan+rvv10 | 500 | Sr3Pb3Sn9Te27 | 32.645 | 28 | −289569.34672 | −0.084 | 0.0012 |
| Our DFT code | r2scan+rvv10 | 500 | Sr3Pb3Sn9Te27 | 32.502 | 28 | −289569.39579 | 0.115 | 0.0013 |
| Our DFT code | r2scan+rvv10 | 500 | Sr3Pb3Sn9Te27 | 32.637 | 28 | −289569.40802 | −0.096 | 0.0019 |
| Our DFT code | r2scan+rvv10 | 500 | Sr3Pb3Sn9Te27 | 32.619 | 28 | −289569.40863 | −0.069 | 0.0021 |
| Our DFT code | r2scan+rvv10 | 500 | Sr3Pb3Sn9Te27 | 32.917 | 28 | −289569.13918 | −0.043 | 0.0010 |
| Our DFT code | r2scan+rvv10 | 500 | Sr3Pb3Sn9Te27 | 33.025 | 28 | −289569.25131 | −0.317 | 0.0020 |
| Our DFT code | r2scan+rvv10 | 500 | Sr3Pb3Sn9Te27 | 33.033 | 28 | −289569.25204 | −0.328 | 0.0012 |
| Our DFT code | r2scan+rvv10 | 500 | Sr3Pb3Sn9Te27 | 33.024 | 28 | −289569.25218 | −0.319 | 0.0016 |
| Our DFT code | r2scan+rvv10 | 500 | Sr3Pb3Sn9Te27 | 33.516 | 28 | −289568.81104 | −0.469 | 0.0019 |
| Our DFT code | r2scan+rvv10 | 500 | Sr3Pb3Sn9Te27 | 33.629 | 28 | −289568.81310 | −0.569 | 0.0006 |
| Our DFT code | r2scan+rvv10 | 500 | Sr3Pb3Sn9Te27 | 33.633 | 28 | −289568.81311 | −0.573 | 0.0022 |
| Our DFT code | r2scan+rvv10 | 500 | Sr3Pb3Sn9Te27 | 34.194 | 28 | −289568.14361 | −0.673 | 0.0011 |
| Our DFT code | r2scan+rvv10 | 500 | Sr3Pb3Sn9Te27 | 34.314 | 28 | −289568.15061 | −0.763 | 0.0018 |
| Our DFT code | r2scan+rvv10 | 500 | Sr3Pb3Sn9Te27 | 34.334 | 28 | −289568.15093 | −0.776 | 0.0022 |
| Our DFT code | r2scan+rvv10 | 500 | Sr3Pb3Sn9Te27 | 34.999 | 28 | −289567.34348 | −0.850 | 0.0010 |
| Our DFT code | r2scan+rvv10 | 500 | Sr3Pb3Sn9Te27 | 35.061 | 28 | −289567.34538 | −0.889 | 0.0014 |
| Our DFT code | r2scan+rvv10 | 500 | Sr3Pb3Sn9Te27 | 35.756 | 28 | −289566.46749 | −0.908 | 0.0012 |
| Our DFT code | r2scan+rvv10 | 500 | Sr3Pb3Sn9Te27 | 35.818 | 28 | −289566.47002 | −0.941 | 0.0014 |
| Our DFT code | r2scan+rvv10 | 500 | Sr3Pb3Sn9Te27 | 36.548 | 28 | −289565.58748 | −0.984 | 0.0013 |
| Our DFT code | r2scan+rvv10 | 500 | Sr3Pb3Sn9Te27 | 36.499 | 28 | −289565.59066 | −0.951 | 0.0017 |
| Our DFT code | r2scan+rvv10 | 500 | Sr3Pb3Sn9Te27 | 36.428 | 28 | −289565.59557 | −0.911 | 0.0015 |
| Our DFT code | r2scan+rvv10 | 500 | Sr3Pb3Sn9Te27 | 36.389 | 28 | −289565.59839 | −0.900 | 0.0010 |
| Our DFT code | r2scan+rvv10 | 500 | Sr3Pb3Sn9Te27 | 36.373 | 28 | −289565.60005 | −0.901 | 0.0019 |
| Our DFT code | r2scan+rvv10 | 500 | Sr3Pb3Sn9Te27 | 36.360 | 28 | −289565.60082 | −0.907 | 0.0013 |
| Our DFT code | r2scan+rvv10 | 500 | Sr3Pb3Sn9Te27 | 35.443 | 28 | −289566.91227 | −0.922 | 0.0021 |
| Our DFT code | r2scan+rvv10 | 500 | Sr3Pb3Sn9Te27 | 35.448 | 28 | −289566.91235 | −0.925 | 0.0019 |
| Our DFT code | r2scan+rvv10 | 500 | Sr3Pb3Sn9Te27 | 36.096 | 28 | −289566.02446 | −0.912 | 0.0006 |
| Our DFT code | r2scan+rvv10 | 500 | Sr3Pb3Sn9Te27 | 36.122 | 28 | −289566.02519 | −0.926 | 0.0020 |
| Our DFT code | r2scan+rvv10 | 500 | Sr3Pb3Sn9Te27 | 36.196 | 28 | −289566.02574 | −0.970 | 0.0008 |
| Our DFT code | r2scan+rvv10 | 500 | Sr3Pb3Sn9Te27 | 36.156 | 28 | −289566.02638 | −0.944 | 0.0011 |
| Our DFT code | r2scan+rvv10 | 500 | Sr3Pb3Sn9Te27 | 36.262 | 28 | −289565.80918 | −0.918 | 0.0017 |
